# Carrier masses: K8MnZn2Co2Cu2PtF24, polymorph S416

The nominal charges in K8MnZn2Co2Cu2PtF24 are K +1, Mn +2, Zn +2, Co +2, Cu +2, Pt +2 and F -1.

Band edges (VASP, r²SCAN+U without spin–orbit coupling; interpolated by BoltzTraP2)
| State | Share that it stands for at 300 K | k-points | Valence top (eV) | Conduction bottom (eV) | Gap (eV) | Fit's miss at held-out points (meV) |
| --- | --- | --- | --- | --- | --- | --- |
| S416 | 1.00 | 70 | 3.093 | 4.332 | 1.239 | 0.2 |

Spins
U − J is 2.1 eV on Mn d, as fixed by matching HSE06's moment in this compound; 2.8 eV on Co d, as fixed by matching HSE06's moment in this compound; 3.3 eV on Cu d, as fixed by matching HSE06's moment in this compound. The moments were started opposed, as in the lowest of the calculated orders that fit this cell, and the cell ended with 3.0 μB. That state is kept at every temperature. That parts the two spins' edges by 670 meV for holes and 703 meV for electrons. Once heat disorders the moments both spins would count alike, which can double a band's effective density of states and add up to (k/e) ln 2 to the size of its Seebeck coefficient.

Effective masses at 300 K and a net doping of 10¹⁷ per cm³, in mₑ (BoltzTraP2; the conductivity mass is the harmonic mean of three perpendicular axes; k and [u v w], a lattice direction within 8°, refer to the cell that was run, which may be oblique and unlike the conventional one, and directions in round brackets are Cartesian in its frame; ± is the largest change with a tenth of the k-points left out)
| State | Carriers | Edge at k | Valleys there, with spin | Band's width (eV) | Conductivity mass | Lightest | Heaviest | Density-of-states mass |
| --- | --- | --- | --- | --- | --- | --- | --- | --- |
| S416 | holes | (0, 0, 0.5) | 1 | 0.27 | 7.24 | 2.5 along [−1 0 0] | over 30 along [0 −1 0] | 5.5 |
| S416 | electrons | (0.5, 0, 0) | 1 | 0.10 | 9.53 | 3.6 along [0 0 −1] | over 30 along [−1 0 0] | 7.6 |

The undoped crystal, with the gap for atoms at rest as these bands have it
| State | T (K) | Gap (eV) | N_c (per cm³) | N_v (per cm³) | Carriers of each kind (per cm³) |
| --- | --- | --- | --- | --- | --- |
| S416 | 300 | 1.24 | 5.3×10²⁰ | 3.3×10²⁰ | 1.6×10¹⁰ |
| S416 | 600 | 1.24 | 9.4×10²⁰ | 5.1×10²⁰ | 4.3×10¹⁵ |
| S416 | 900 | 1.24 | 1.3×10²¹ | 6.6×10²⁰ | 3.1×10¹⁷ |

No mobility from the Boltzmann equation
For holes and electrons: Moments that heat has disordered would scatter the carriers and change their bands, which this calculation leaves out.

The open shells' filling is the one in which this run settled, from one start. If another filling lies lower, the gap could differ, and the masses by far more than their error bars.

Wall time and hardware
VASP, r²SCAN+U, the density and the bands at 70 k-points, with their fit; 40 atoms; 4127 s on 60 CPUs (Intel Xeon)

Further known sources of error: the choice of spin order or orbital filling.
